# Searches of neighbouring compositions: K6Rb6Tl6Hg7Au7F32

DFT here is VASP in r²SCAN+rVV10. “The potential” is a learned interatomic potential.

The lowest states of the two searches for KRbTlHgAuF5, in the potential:
group  atoms  Å³/atom  meV/atom
P1        40    18.28       0.0
P1        20    19.12       1.4
P1        40    18.28       2.1
P1        20    18.91       3.4
P1        20    19.07       4.0
P1        20    19.32       4.6
P1        20    19.28       8.5
P-1       20    19.21       9.3
P-1       20    19.65      11.7
P1        20    19.13      12.0
P1        20    19.55      12.5
P1        20    19.71      13.5

The lowest of them:
P1; a 8.019, b 9.709, c 10.345, α 101.8, β 109.0, γ 96.5
K 0.022 0.775 0.094
K 0.305 0.466 0.167
K 0.060 0.695 0.705
K 0.271 0.397 0.641
Rb 0.936 0.481 0.329
Rb 0.597 0.507 0.963
Rb 0.943 0.413 0.829
Rb 0.600 0.490 0.512
Tl 0.444 0.834 0.050
Tl 0.215 0.133 0.310
Tl 0.319 0.835 0.528
Tl 0.209 0.111 0.855
Hg 0.834 0.134 0.477
Hg 0.735 0.844 0.384
Hg 0.825 0.140 0.988
Hg 0.751 0.875 0.810
Au 0.489 0.006 0.299
Au 0.525 0.128 0.074
Au 0.482 0.016 0.803
Au 0.530 0.086 0.571
F 0.249 0.723 0.310
F 0.130 0.192 0.046
F 0.723 0.776 0.123
F 0.582 0.302 0.251
F 0.880 0.377 0.057
F 0.635 0.617 0.299
F 0.250 0.363 0.372
F 0.234 0.640 0.000
F 0.018 0.798 0.472
F 0.929 0.134 0.230
F 0.424 0.728 0.842
F 0.123 0.138 0.507
F 0.738 0.773 0.593
F 0.580 0.309 0.695
F 0.919 0.373 0.556
F 0.797 0.656 0.827
F 0.269 0.350 0.879
F 0.267 0.625 0.556
F 0.066 0.904 0.898
F 0.941 0.124 0.736
Rb has 6 to 8 F at 2.64–3.22 Å (uncounted ones from 3.31); K has 5 to 7 F at 2.51–2.89 Å; Tl has 3 or 4 F at 2.13–2.39 Å; Hg has 3 F at 2.15–2.55 Å (uncounted ones from 2.61); Au has 1 to 3 F at 2.10–3.65 Å (uncounted ones from 3.10); Tl–Au contacts of 2.64–2.67 Å.

The lowest states of the two searches for K3Rb3Tl3Hg3Au4F16, in the potential:
group  atoms  Å³/atom  meV/atom
P1        64    18.91       0.0
P1        64    18.55       0.0
P1        64    18.61       0.6
P1        64    18.96       0.8
P1        64    18.85       1.6
P1        64    18.93       2.1
P1        64    18.60      21.2
P1        64    18.82      21.4
P1        64    18.92      23.0
P1        64    18.84      23.0
P1        64    19.20      23.1
P1        64    18.80      23.3

The lowest of them:
P1; a 7.604, b 10.859, c 16.011, α 107.6, β 100.7, γ 98.2
K 0.816 0.093 0.208
K 0.140 0.556 0.180
K 0.302 0.760 0.963
K 0.651 0.320 0.108
K 0.773 0.109 0.879
K 0.287 0.924 0.169
Rb 0.741 0.159 0.668
Rb 0.138 0.958 0.363
Rb 0.232 0.041 0.625
Rb 0.283 0.060 0.877
Rb 0.814 0.846 0.990
Rb 0.217 0.421 0.904
Tl 0.713 0.461 0.921
Tl 0.390 0.301 0.289
Tl 0.417 0.735 0.444
Tl 0.460 0.783 0.748
Tl 0.885 0.828 0.674
Tl 0.632 0.719 0.158
Hg 0.668 0.030 0.412
Hg 0.279 0.421 0.673
Hg 0.114 0.177 0.079
Hg 0.938 0.520 0.375
Hg 0.547 0.349 0.516
Hg 0.912 0.573 0.749
Au 0.694 0.647 0.301
Au 0.587 0.584 0.651
Au 0.866 0.555 0.573
Au 0.266 0.444 0.429
Au 0.601 0.520 0.414
Au 0.833 0.751 0.489
Au 0.235 0.593 0.591
Au 0.989 0.348 0.482
F 0.449 0.161 0.383
F 0.127 0.279 0.710
F 0.803 0.855 0.804
F 0.172 0.976 0.018
F 0.917 0.610 0.901
F 0.945 0.386 0.241
F 0.102 0.228 0.960
F 0.516 0.454 0.806
F 0.314 0.668 0.094
F 0.813 0.121 0.051
F 0.866 0.469 0.047
F 0.533 0.296 0.934
F 0.476 0.956 0.497
F 0.781 0.226 0.526
F 0.578 0.879 0.110
F 0.522 0.177 0.204
F 0.837 0.327 0.837
F 0.228 0.768 0.545
F 0.936 0.855 0.179
F 0.986 0.038 0.739
F 0.156 0.140 0.215
F 0.599 0.617 0.000
F 0.169 0.820 0.745
F 0.906 0.951 0.484
F 0.503 0.882 0.888
F 0.142 0.691 0.347
F 0.327 0.360 0.161
F 0.206 0.586 0.803
F 0.471 0.873 0.309
F 0.508 0.980 0.736
F 0.421 0.246 0.597
F 0.913 0.141 0.381
Rb has 6 to 8 F at 2.62–3.08 Å (uncounted ones from 3.16); K has 5 to 8 F at 2.52–3.02 Å (uncounted ones from 3.05); Tl has 3 to 6 F at 2.10–2.52 Å; Hg has 2 to 6 F at 2.08–2.44 Å (uncounted ones from 2.51); Au has 0 to 2 F at 2.20–2.27 Å; Tl–Au contacts of 2.61–2.66 Å.

The lowest states of the two searches for K3Rb3Tl3Hg4Au3F16, in the potential:
group  atoms  Å³/atom  meV/atom
P1        64    18.71       0.0
P1        64    18.71       1.0
P1        64    19.05       1.3
P1        64    19.06       2.5
P1        64    18.99       3.1
P1        64    19.09       3.3
P1        64    19.53       8.9
P1        64    19.67       9.2
P1        64    19.19       9.2
P1        64    19.44       9.4
P1        64    19.12       9.5
P1        64    19.75      10.0

The lowest of them:
P1; a 7.333, b 13.379, c 14.111, α 62.6, β 77.7, γ 80.5
K 0.700 0.911 0.255
K 0.713 0.391 0.714
K 0.827 0.824 0.032
K 0.094 0.031 0.159
K 0.315 0.809 0.050
K 0.453 0.181 0.770
Rb 0.626 0.907 0.757
Rb 0.275 0.756 0.336
Rb 0.217 0.335 0.989
Rb 0.130 0.038 0.704
Rb 0.662 0.288 0.073
Rb 0.908 0.637 0.340
Tl 0.972 0.855 0.543
Tl 0.077 0.481 0.172
Tl 0.346 0.091 0.342
Tl 0.178 0.684 0.875
Tl 0.177 0.484 0.674
Tl 0.555 0.752 0.547
Hg 0.956 0.177 0.893
Hg 0.527 0.066 0.020
Hg 0.716 0.599 0.914
Hg 0.534 0.473 0.449
Hg 0.102 0.348 0.515
Hg 0.867 0.160 0.337
Hg 0.751 0.180 0.524
Hg 0.546 0.538 0.228
Au 0.120 0.242 0.395
Au 0.799 0.375 0.330
Au 0.432 0.321 0.396
Au 0.505 0.630 0.771
Au 0.211 0.701 0.664
Au 0.875 0.615 0.717
F 0.970 0.223 0.165
F 0.484 0.115 0.623
F 0.239 0.582 0.231
F 0.540 0.632 0.463
F 0.931 0.002 0.587
F 0.934 0.339 0.879
F 0.792 0.080 0.074
F 0.609 0.231 0.898
F 0.427 0.915 0.153
F 0.019 0.836 0.183
F 0.982 0.021 0.899
F 0.386 0.451 0.787
F 0.242 0.144 0.958
F 0.559 0.969 0.921
F 0.200 0.527 0.483
F 0.274 0.843 0.854
F 0.384 0.126 0.168
F 0.105 0.660 0.043
F 0.803 0.191 0.665
F 0.660 0.091 0.296
F 0.087 0.318 0.689
F 0.892 0.765 0.869
F 0.825 0.775 0.443
F 0.345 0.434 0.101
F 0.435 0.390 0.627
F 0.032 0.983 0.370
F 0.618 0.699 0.221
F 0.956 0.510 0.007
F 0.668 0.903 0.550
F 0.587 0.638 0.051
F 0.818 0.443 0.515
F 0.421 0.898 0.405
Rb has 5 to 7 F at 2.63–3.06 Å; K has 6 or 7 F at 2.54–3.15 Å (uncounted ones from 3.11); Tl has 3 or 4 F at 2.15–2.59 Å; Hg has 3 to 6 F at 2.03–2.54 Å (uncounted ones from 2.52); Au has 0 or 1 F at 2.58 Å; Tl–Au contacts of 2.66–2.67 Å.

The lowest states of the two searches for K2Rb2Tl2Hg3Au3F12, in the potential:
group  atoms  Å³/atom  meV/atom
P1        48    18.27       0.0
P1        48    18.27       1.5
P1        48    18.49       5.8
P1        48    18.46       6.1
P1        48    18.48       6.3
P1        48    19.13       6.6
P1        48    18.80       6.7
P1        48    19.11       7.4
P1        48    18.96      10.3
P1        48    19.00      11.3
P1        48    18.96      11.6
P1        48    18.44      12.1

The lowest of them:
P1; a 7.322, b 10.327, c 13.408, α 108.5, β 95.5, γ 110.4
K 0.032 0.100 0.766
K 0.228 0.498 0.843
K 0.505 0.093 0.764
K 0.732 0.496 0.847
Rb 0.889 0.709 0.154
Rb 0.014 0.632 0.642
Rb 0.371 0.701 0.135
Rb 0.563 0.724 0.663
Tl 0.337 0.290 0.579
Tl 0.067 0.865 0.470
Tl 0.773 0.182 0.566
Tl 0.487 0.790 0.405
Hg 0.672 0.860 0.947
Hg 0.877 0.102 0.242
Hg 0.651 0.470 0.343
Hg 0.440 0.302 0.049
Hg 0.176 0.880 0.950
Hg 0.932 0.263 0.046
Au 0.288 0.138 0.347
Au 0.218 0.262 0.190
Au 0.741 0.270 0.407
Au 0.547 0.196 0.195
Au 0.261 0.390 0.419
Au 0.950 0.381 0.263
F 0.511 0.967 0.078
F 0.579 0.650 0.979
F 0.747 0.906 0.269
F 0.575 0.597 0.253
F 0.046 0.115 0.564
F 0.721 0.667 0.486
F 0.214 0.455 0.643
F 0.372 0.301 0.746
F 0.151 0.903 0.651
F 0.195 0.353 0.967
F 0.274 0.061 0.903
F 0.369 0.773 0.834
F 0.956 0.948 0.075
F 0.086 0.680 0.978
F 0.282 0.929 0.273
F 0.094 0.596 0.262
F 0.420 0.102 0.560
F 0.254 0.601 0.480
F 0.637 0.459 0.639
F 0.860 0.293 0.742
F 0.689 0.987 0.615
F 0.712 0.351 0.982
F 0.773 0.059 0.894
F 0.856 0.767 0.830
Rb has 7 F at 2.59–3.05 Å; K has 7 or 8 F at 2.54–3.05 Å; Tl has 4 to 6 F at 2.15–2.99 Å; Hg has 1 to 6 F at 2.07–2.47 Å (uncounted ones from 2.54); Au has 0 to 3 F at 2.05–3.41 Å (uncounted ones from 2.94); Au–Au contacts of 2.56 Å; Tl–Au contacts of 2.59 Å.

The lowest states of the two searches for K3Rb3Tl2Hg3Au3F14, in the potential:
group  atoms  Å³/atom  meV/atom
P1        56    18.82       0.0
P1        56    18.41       6.5
P1        56    18.16       6.6
P1        56    18.11       6.7
P1        56    18.54       7.2
P1        56    18.30       7.5
P1        56    19.04      22.5
P1        56    18.50      23.6
P1        56    18.62      24.9
P1        56    19.44      26.7
P1        56    19.63      28.3
P1        56    18.72      30.4

The lowest of them:
P1; a 6.796, b 7.373, c 23.534, α 88.8, β 84.3, γ 64.0
K 0.080 0.417 0.358
K 0.595 0.505 0.779
K 0.333 0.252 0.210
K 0.873 0.899 0.786
K 0.697 0.521 0.230
K 0.033 0.296 0.498
Rb 0.477 0.750 0.612
Rb 0.041 0.499 0.651
Rb 0.690 0.196 0.339
Rb 0.254 0.144 0.771
Rb 0.084 0.863 0.219
Rb 0.650 0.819 0.445
Tl 0.616 0.198 0.910
Tl 0.206 0.521 0.083
Tl 0.724 0.134 0.650
Tl 0.233 0.800 0.364
Hg 0.278 0.865 0.906
Hg 0.909 0.522 0.896
Hg 0.606 0.812 0.098
Hg 0.777 0.231 0.099
Hg 0.516 0.341 0.483
Hg 0.030 0.820 0.527
Au 0.237 0.230 0.974
Au 0.367 0.751 0.020
Au 0.641 0.911 0.986
Au 0.808 0.476 0.016
Au 0.956 0.059 0.995
Au 0.087 0.645 0.974
F 0.613 0.065 0.576
F 0.329 0.495 0.557
F 0.840 0.073 0.462
F 0.169 0.604 0.442
F 0.270 0.925 0.517
F 0.816 0.331 0.599
F 0.994 0.457 0.145
F 0.740 0.193 0.188
F 0.252 0.804 0.818
F 0.560 0.513 0.899
F 0.035 0.869 0.630
F 0.850 0.653 0.543
F 0.384 0.195 0.424
F 0.711 0.450 0.421
F 0.915 0.854 0.113
F 0.521 0.232 0.826
F 0.363 0.513 0.295
F 0.905 0.797 0.336
F 0.643 0.912 0.697
F 0.436 0.375 0.692
F 0.432 0.187 0.097
F 0.605 0.859 0.869
F 0.386 0.547 0.152
F 0.028 0.226 0.279
F 0.894 0.192 0.715
F 0.952 0.524 0.804
F 0.929 0.172 0.866
F 0.497 0.868 0.186
Rb has 6 or 7 F at 2.63–3.18 Å (uncounted ones from 3.16); K has 6 or 7 F at 2.49–3.03 Å; Tl has 3 to 6 F at 2.13–2.47 Å; Hg has 3 to 5 F at 2.08–2.55 Å (uncounted ones from 2.51); Au has 0 or 2 F at 2.83–3.15 Å (uncounted ones from 3.13). Such a cell may have separated into a metal and a compound, so its energy needn't be one phase's.

The lowest states of the two searches for K2Rb3Tl3Hg3Au3F14, in the potential:
group  atoms  Å³/atom  meV/atom
P1        56    18.90       0.0
P1        56    18.86       0.0
P1        56    18.77       0.3
P1        56    19.07       0.3
P1        56    18.98       0.5
P1        56    18.82       0.8
P1        56    19.86      12.4
P1        56    19.57      19.9
P1        56    20.26      20.2
P1        56    20.12      20.3
P1        56    19.90      20.4
P1        56    19.75      20.7

The lowest of them:
P1; a 10.367, b 10.903, c 11.636, α 109.8, β 94.0, γ 117.3
K 0.540 0.093 0.793
K 0.728 0.486 0.101
K 0.204 0.531 0.729
K 0.853 0.217 0.492
Rb 0.872 0.904 0.505
Rb 0.070 0.647 0.400
Rb 0.671 0.450 0.491
Rb 0.464 0.972 0.449
Rb 0.262 0.227 0.560
Rb 0.483 0.715 0.581
Tl 0.443 0.076 0.155
Tl 0.201 0.598 0.087
Tl 0.053 0.900 0.207
Tl 0.406 0.485 0.235
Tl 0.917 0.181 0.823
Tl 0.130 0.861 0.753
Hg 0.106 0.302 0.305
Hg 0.690 0.850 0.165
Hg 0.869 0.536 0.836
Hg 0.628 0.866 0.943
Hg 0.266 0.274 0.906
Hg 0.584 0.469 0.800
Au 0.867 0.265 0.168
Au 0.805 0.744 0.966
Au 0.270 0.184 0.104
Au 0.113 0.884 0.984
Au 0.098 0.303 0.059
Au 0.929 0.040 0.084
F 0.606 0.090 0.035
F 0.036 0.668 0.164
F 0.609 0.615 0.380
F 0.391 0.845 0.144
F 0.124 0.449 0.491
F 0.489 0.298 0.912
F 0.944 0.730 0.585
F 0.358 0.439 0.823
F 0.506 0.524 0.651
F 0.196 0.950 0.375
F 0.526 0.599 0.119
F 0.339 0.645 0.336
F 0.678 0.928 0.351
F 0.847 0.771 0.251
F 0.341 0.364 0.381
F 0.730 0.072 0.654
F 0.163 0.061 0.716
F 0.121 0.641 0.923
F 0.599 0.155 0.331
F 0.923 0.471 0.660
F 0.526 0.247 0.645
F 0.031 0.237 0.678
F 0.021 0.087 0.354
F 0.753 0.939 0.802
F 0.433 0.805 0.818
F 0.279 0.852 0.632
F 0.824 0.336 0.893
F 0.775 0.397 0.262
Rb has 6 to 8 F at 2.59–3.23 Å (uncounted ones from 3.25); K has 6 or 7 F at 2.49–2.95 Å; Tl has 3 or 4 F at 2.10–2.44 Å; Hg has 3 or 4 F at 2.08–2.50 Å; Au has 0 to 2 F at 2.12–3.42 Å (uncounted ones from 3.21); Tl–Au contacts of 2.64 Å.
